# Phonons of CaPb2Br2O2 in DFT: K16CaPb11Br32O4

Calculated with VASP (r²SCAN+rVV10) and phonopy.

## The displacements

| Run | Atom | Displacement (Å) | Energy above the undisplaced cell (meV) | Restoring force over displacement (eV/Å²) | Electronic steps |
| --- | --- | --- | --- | --- | --- |
| 1 | Br 1 | 0.0078 −0.0139 −0.0121 | 0.42 | 3.487 | 14 |
| 2 | Br 1 | −0.0200 −0.0000 0.0005 | 0.80 | 1.369 | 13 |
| 3 | Ca 17 | 0.0078 −0.0139 −0.0121 | 1.50 | 6.462 | 13 |
| 4 | Ca 17 | −0.0200 −0.0000 0.0005 | 2.25 | 10.780 | 14 |
| 5 | O 25 | 0.0078 −0.0139 −0.0121 | 1.60 | 7.278 | 13 |
| 6 | O 25 | −0.0200 −0.0000 0.0005 | 1.76 | 9.087 | 13 |
| 7 | Pb 41 | 0.0078 −0.0139 −0.0121 | 1.55 | 7.910 | 12 |
| 8 | Pb 41 | −0.0200 −0.0000 0.0005 | 0.19 | 4.917 | 13 |
| 9 | Br 1 | −0.0078 0.0139 0.0121 | 1.42 | 3.649 | 13 |
| 10 | Br 1 | 0.0200 0.0000 −0.0005 | −0.23 | 1.383 | 13 |
| 11 | O 25 | −0.0078 0.0139 0.0121 | 1.76 | 7.417 | 13 |
| 12 | O 25 | 0.0200 0.0000 −0.0005 | 2.15 | 9.513 | 13 |
| 13 | Pb 41 | −0.0078 0.0139 0.0121 | 2.10 | 8.287 | 13 |
| 14 | Pb 41 | 0.0200 0.0000 −0.0005 | 1.77 | 4.873 | 14 |
| 15 | Ca 17 | −0.0078 0.0139 0.0121 | 1.50 | 6.464 | 14 |
| 16 | Ca 17 | 0.0200 0.0000 −0.0005 | 2.25 | 10.783 | 13 |

## The run that the report quotes

```
DAV:   7    -0.138542362042E+04   -0.14585E-02   -0.21159E-02  1048   0.303E-01    0.993E-02
DAV:   8    -0.138542366488E+04   -0.44457E-04   -0.10747E-03  1080   0.123E-01    0.761E-02
DAV:   9    -0.138542361619E+04    0.48694E-04   -0.55052E-04   944   0.121E-01    0.350E-02
DAV:  10    -0.138542363195E+04   -0.15761E-04   -0.21367E-04  1016   0.364E-02    0.456E-02
DAV:  11    -0.138542359641E+04    0.35540E-04   -0.36325E-05   864   0.336E-02    0.241E-02
DAV:  12    -0.138542358797E+04    0.84420E-05   -0.54324E-05   864   0.253E-02    0.296E-03
DAV:  13    -0.138542358927E+04   -0.12986E-05   -0.37766E-06   512   0.881E-03
   1 F= -.13854236E+04 E0= -.13854236E+04  d E =-.550899E-74
```

```
  FREE ENERGIE OF THE ION-ELECTRON SYSTEM (eV)
  ---------------------------------------------------
  free  energy   TOTEN  =     -1385.42358927 eV

  energy  without entropy=    -1385.42358927  energy(sigma->0) =    -1385.42358927
 POSITION                                       TOTAL-FORCE (eV/Angst)
 -----------------------------------------------------------------------------------
    -10.82916     -5.84935      3.19540         0.047876      0.000000     -0.002321
    -10.82916     -9.74892      3.19540        -0.007004     -0.005270     -0.009676
     -6.43196     -5.84935     -3.60196        -0.008648      0.000000     -0.010749
     -6.43196     -9.74892     -3.60196        -0.007004      0.005270     -0.009676
     -4.41990     -3.89957      3.02079        -0.013526     -0.006437     -0.009873
     -4.41990     -7.79914      3.02079        -0.013526      0.006437     -0.009873
     -4.41990    -11.69871      3.02079        -0.009024      0.001436     -0.011508
     -0.02270     -7.79914     -3.77657        -0.009024     -0.001436     -0.011508
     -6.38656     -9.74892      3.95118         0.010219      0.005290      0.013541
     -1.98936     -5.84935     -2.84618         0.008519     -0.000000      0.012435
     -1.98936     -9.74892     -2.84618         0.010219     -0.005290      0.013541
     -6.38656     -5.84935      3.95118         0.074249      0.000000      0.022598
    -12.79582     -7.79913      4.12579         0.003404     -0.006382      0.013152
     -8.39862     -3.89957     -2.67157         0.007850     -0.001449      0.011552
     -8.39862     -7.79913     -2.67157         0.007850      0.001449      0.011552
     -8.39862    -11.69870     -2.67157         0.003404      0.006382      0.013152
     -8.58787     -5.84935      3.57274        -0.215908     -0.000000     -0.006004
     -8.60786     -9.74892      3.57329        -0.004791      0.000025      0.001159
     -4.21066     -5.84935     -3.22407         0.000060      0.000000     -0.000548
     -4.21066     -9.74892     -3.22407        -0.004791     -0.000025      0.001159
     -2.19860     -3.89957      3.39868         0.005715      0.000078      0.000080
     -2.19860     -7.79914      3.39868         0.005715     -0.000078      0.000080
      2.19860     -3.89957     -3.39868         0.000331     -0.000008      0.000177
      2.19860     -7.79914     -3.39868         0.000331      0.000008      0.000177
     -8.19831     -7.79914      1.48342         0.031700     -0.003238     -0.028862
     -8.19831    -11.69870      1.48342         0.025505      0.000773     -0.023104
     -3.80111     -7.79914     -5.31394         0.025505     -0.000773     -0.023104
     -8.19831     -3.89957      1.48342         0.031700      0.003238     -0.028862
     -1.78905     -5.84935      1.30881         0.021879      0.000000     -0.024391
     -1.78905     -9.74892      1.30881         0.023730     -0.001040     -0.024845
     -1.78905    -13.64849      1.30881         0.025281      0.000000     -0.025256
     -1.78905     -1.94978      1.30881         0.023730      0.001040     -0.024845
     -9.01741     -7.79914      5.66316        -0.018727      0.003266      0.019613
     -4.62021     -3.89957     -1.13420        -0.024982     -0.000832      0.025351
     -4.62021     -7.79914     -1.13420        -0.024982      0.000832      0.025351
     -4.62021    -11.69870     -1.13420        -0.018727     -0.003266      0.019613
    -11.02947    -13.64849     -0.95959        -0.028763     -0.000000      0.024097
    -11.02947     -1.94978     -0.95959        -0.026934      0.000980      0.023554
    -11.02947     -5.84935     -0.95959        -0.025371     -0.000000      0.023060
    -11.02947     -9.74892     -0.95959        -0.026934     -0.000980      0.023554
    -11.64946     -7.79914      2.15227        -0.030803      0.020194     -0.037861
    -11.64946    -11.69870      2.15227        -0.040399      0.002310     -0.045687
     -7.25226     -7.79914     -4.64509        -0.040399     -0.002310     -0.045687
    -11.64946     -3.89957      2.15227        -0.030803     -0.020194     -0.037861
     -5.24020     -5.84935      1.97766        -0.017035      0.000000     -0.066910
     -5.24020     -9.74892      1.97766        -0.040497     -0.004235     -0.049598
     -0.84300     -5.84935     -4.81970        -0.041535      0.000000     -0.048661
     -0.84300     -9.74892     -4.81970        -0.040497      0.004235     -0.049598
     -5.56626     -7.79914      4.99431         0.051536     -0.020911      0.056010
     -1.16906     -3.89957     -1.80305         0.041835     -0.002316      0.048049
     -1.16906     -7.79914     -1.80305         0.041835      0.002316      0.048049
     -1.16906    -11.69870     -1.80305         0.051536      0.020911      0.056010
    -11.97552     -5.84935      5.16892         0.064672     -0.000000      0.027475
    -11.97552     -9.74892      5.16892         0.041871      0.004015      0.044052
     -7.57832     -5.84935     -1.62844         0.040708     -0.000000      0.044623
     -7.57832     -9.74892     -1.62844         0.041871     -0.004015      0.044052
 -----------------------------------------------------------------------------------
    total drift:                                0.000612     -0.000007      0.000052
```

## Frequencies at the wave vectors that the supercell holds, in THz

(0.000, 0.500, 0.500): 0.96 1.00 1.13 1.77 1.79 2.06 2.28 2.34 2.38 2.99 3.51 3.58 5.61 6.82 7.17 7.42 9.72 10.57 12.06 13.20 13.55

(−0.250, 0.125, −0.375): 1.06 1.21 1.46 1.75 1.87 1.89 2.14 2.65 2.87 3.38 3.51 3.82 6.20 6.37 6.88 8.95 9.45 10.14 11.57 13.07 13.25

(−0.250, −0.375, 0.125): 1.28 1.44 1.45 1.90 1.91 1.99 2.41 2.77 2.96 3.38 3.47 3.52 6.16 6.49 6.81 8.90 8.92 9.98 11.97 13.02 13.34

(0.500, 0.250, 0.250): 1.56 1.77 1.84 1.85 2.00 2.22 2.65 2.90 3.26 3.38 3.70 3.78 5.80 6.53 7.12 8.70 8.73 10.26 10.90 12.80 13.26
